# Phonons of CsCl in DFT: Cs2SrRhCl7

Calculated with VASP (r²SCAN+rVV10) and phonopy.

## The displacements

| Run | Atom | Displacement (Å) | Energy above the undisplaced cell (meV) | Restoring force over displacement (eV/Å²) | Electronic steps |
| --- | --- | --- | --- | --- | --- |
| 1 | Cs 1 | −0.0163 0.0082 −0.0082 | 0.40 | 1.907 | 11 |
| 2 | Cl 15 | −0.0163 0.0082 −0.0082 | 0.40 | 1.891 | 10 |
| 3 | Cs 1 | 0.0163 −0.0082 0.0082 | 0.40 | 1.904 | 11 |
| 4 | Cl 15 | 0.0163 −0.0082 0.0082 | 0.40 | 1.891 | 11 |

## The run that the report quotes

```
DAV:   5    -0.512616329230E+03   -0.36208E-03   -0.18593E-03   312   0.978E-02    0.994E-02
DAV:   6    -0.512616237662E+03    0.91568E-04   -0.52146E-04   328   0.424E-02    0.505E-02
DAV:   7    -0.512616249145E+03   -0.11483E-04   -0.65321E-05   360   0.172E-02    0.241E-02
DAV:   8    -0.512616252930E+03   -0.37854E-05   -0.12218E-06   216   0.411E-03    0.506E-03
DAV:   9    -0.512616248221E+03    0.47092E-05   -0.45703E-07   176   0.271E-03    0.190E-03
DAV:  10    -0.512616246864E+03    0.13573E-05   -0.16323E-07   152   0.177E-03    0.632E-04
DAV:  11    -0.512616246893E+03   -0.28689E-07   -0.50124E-08   152   0.130E-03
   1 F= -.51261625E+03 E0= -.51261625E+03  d E =-.126858E-17
```

```
  FREE ENERGIE OF THE ION-ELECTRON SYSTEM (eV)
  ---------------------------------------------------
  free  energy   TOTEN  =      -512.61624689 eV

  energy  without entropy=     -512.61624689  energy(sigma->0) =     -512.61624689
 POSITION                                       TOTAL-FORCE (eV/Angst)
 -----------------------------------------------------------------------------------
     -6.12681      6.12681     -2.04227        -0.002681     -0.000899     -0.001965
     -2.04227      6.12681     -2.04227         0.000990      0.000398      0.000530
      2.04227      6.12681     -2.04227        -0.001140      0.000840     -0.000707
     -2.04227     10.21135     -6.12681        -0.003452      0.003249     -0.003651
     -6.12681     10.21135     -2.04227         0.000063     -0.000349      0.000302
     -2.04227     10.21135     -2.04227         0.000546     -0.000624      0.000718
     -2.04227      2.04227      2.04227        -0.003034      0.001835      0.000548
     -6.12681     14.29589     -2.04227        -0.003045      0.002727      0.001198
     -6.12681      6.12681      2.04227         0.001483      0.000078      0.000674
     -2.04227      6.12681      2.04227        -0.000703     -0.000293     -0.000665
    -10.21135     10.21135      2.04227        -0.002181      0.000029     -0.000556
     -6.12681     10.21135      2.04227         0.001100     -0.000521     -0.000185
     -2.04227     10.21135      2.04227        -0.002746     -0.000929     -0.002039
     -6.12681      6.12681      6.12681        -0.003183      0.003590     -0.003129
     -0.01633      0.00816     -0.00816         0.031026     -0.016084      0.015286
     -8.16908      8.16908      4.08454        -0.007551     -0.000331      0.000307
     -4.08454      8.16908      4.08454        -0.000046      0.000223     -0.000509
     -8.16908     12.25362     -0.00000         0.001890      0.003642      0.001241
      0.00000      4.08454      0.00000         0.001962      0.003552      0.001270
     -4.08454      8.16908     -4.08454        -0.000047      0.000162     -0.000522
      0.00000      8.16908     -4.08454        -0.007669     -0.000315      0.000257
     -0.00000      8.16908      0.00000         0.000554     -0.000281      0.000712
     -4.08454     12.25362     -4.08454         0.001258     -0.000228     -0.003525
     -4.08454      4.08454     -0.00000        -0.002169      0.000772     -0.001035
     -4.08454      4.08454      4.08454         0.001240     -0.000323     -0.003492
     -8.16908      8.16908     -0.00000         0.000524     -0.000362      0.000654
     -4.08454      8.16908      0.00000        -0.000893     -0.000377     -0.000706
     -4.08454     12.25362      0.00000        -0.002098      0.000819     -0.001012
 -----------------------------------------------------------------------------------
    total drift:                                0.000087     -0.000012      0.000009
```

## Frequencies at the wave vectors that the supercell holds, in THz

(0.214, 0.357, −0.071): 1.29 1.55 2.22 3.04 3.46 4.26

(−0.429, 0.286, 0.143): 1.46 1.76 2.14 3.16 3.60 4.04

(0.500, 0.500, 0.500): 1.99 2.08 2.08 3.84 3.99 3.99
